# Thermal expansion and heat capacity: NaB4SbF16, polymorph S17

The nominal charges in NaB4SbF16 are Na +1, B +3, Sb +3 and F -1.

Thermal expansion and heat capacity of polymorph S17, from harmonic phonons in the learned potential
| At 300 K | Value | Error bar | The bar covers |
| --- | --- | --- | --- |
| Volume expansion, first order (10⁻⁶/K) | 158.9 | ±43.4 | supercell, mesh and strain; the two theories |
| Volume expansion, quasi-harmonic over volume (10⁻⁶/K) | 202.3 | ±45.3 | the two theories; the fit's range |
| Grüneisen parameter, αBV/Cv | 1.04 | ±0.29 | supercell, mesh and strain; the two theories |
| Cp (J/(K mol of atoms)) | 18.50 | ±0.52 | supercell, mesh and strain; the expansion's bar |
| Vibrational entropy (J/(K mol of atoms)) | 24.25 | ±0.01 | supercell, mesh and strain |
| Static bulk modulus (GPa) | 15.0 | ±0.1 | supercell, mesh and strain |
| Bulk modulus, quasi-harmonic over volume (GPa) | 10.1 | ±0.6 | the fit's range |
| Cp (J/(g K)) | 0.827 | ±0.023 | supercell, mesh and strain; the expansion's bar |
| Debye temperature of the hot limit, from the mean square frequency (K) | 1096 | not calculated | nothing |

Linear expansion of S17 at 300 K, to first order (10⁻⁶/K)
| Run | Along a | Along b | Along c | Least principal value | Middle | Greatest |
| --- | --- | --- | --- | --- | --- | --- |
| Main | 29.5 | 21.4 | 79.0 | 10.5 | 49.4 | 99.0 |
| Repeated with other settings | 29.6 | 21.3 | 79.1 | 9.6 | 50.9 | 98.8 |

Against temperature
| T (K) | Volume expansion, first order (10⁻⁶/K) | Volume expansion, quasi-harmonic over volume (10⁻⁶/K) | Cp, first order (J/(g K)) | Bulk modulus, quasi-harmonic over volume (GPa) |
| --- | --- | --- | --- | --- |
| 100 | 134.1 | 146.0 | 0.455 | 13.1 |
| 200 | 153.4 | 179.8 | 0.679 | 11.6 |
| 300 | 158.9 | 202.3 | 0.827 | 10.1 |

Sources of the error bar on the first-order volume expansion of S17, added in quadrature
| Source | Arithmetic | Change (10⁻⁶/K) |
| --- | --- | --- |
| supercell, mesh and strain | 159.33 − 158.90 | 0.43 |
| the two theories | 202.34 − 158.90 | 43.44 |

Limits and warnings
No bar covers anharmonicity beyond the quasi-harmonic level or the functional's error.
With the force constants interpolated between the supercell's own wave vectors, S17 has imaginary modes down to 0.20i THz, which are left out of any sum that meets them. At q = (−1/17, 1/17, −1/17) in the conventional cell's reciprocal axes, interpolation gives 0.20i THz, and a supercell that holds that wave vector gives 0.23 THz. So that mode is an artefact of the interpolation.
In S17 48% of the rms force at 300 K isn't harmonic, so its values at that temperature and above are rough.
No separate long-range electric term is added to the phonons, so the splitting of longitudinal from transverse optical modes is missing at Γ and rough near it.
Values above room temperature assume that the phase survives.

Wall time and hardware
The relaxation and the phonons at rest, under strain and at each volume, with their tests, in the learned potential, for S17 (22 atoms in the cell): 83 s on one H100 and 20 CPU cores, both shared with up to five other calculations.
